# Thermal conductivity of the lattice: SrCuHg3Au2I12, polymorph S34

The nominal charges in SrCuHg3Au2I12 are Sr +2, Cu +2, Hg +2, Au +1 and I -1.

Thermal conductivity of the lattice of polymorph S34, from three-phonon and isotope scattering in the learned potential (phono3py, relaxation times, with the terms between branches)
| T (K) | Mean over directions (W/(m K)) | Share from coherence between branches |
| --- | --- | --- |
| 100 | 0.343 | 19% |
| 200 | 0.222 | 37% |
| 300 | 0.185 | 50% |
| 600 | 0.155 | 70% |
| 900 | 0.151 | 80% |

At 300 K, in W/(m K)
| Mean | Error bar | Along a | Along b | Along c | Mean with 30 nm grains |
| --- | --- | --- | --- | --- | --- |
| 0.185 | ±0.024 | 0.351 | 0.0840 | 0.111 | 0.176 |

Sources of the error bar of S34, added in quadrature
| Source | Arithmetic | Change (W/(m K)) |
| --- | --- | --- |
| Mesh, carried on to an endless one | (0.185 − 0.178)/(∛(117/54) − 1) | 0.024 |
| Range of the constants | 0.182 − 0.178 | 0.004 |

Diffusivity κ/C and effusivity √(κC) of S34, from the mean conductivity and the harmonic heat capacity
| T (K) | κ (W/(m K)) | C (MJ/(m³ K)) | Diffusivity (mm²/s) | Effusivity (W √s/(m² K)) |
| --- | --- | --- | --- | --- |
| 100 | 0.343 | 0.956 | 0.358 | 570 |
| 300 | 0.185 | 1.08 | 0.171 | 450 |
| 600 | 0.155 | 1.09 | 0.142 | 410 |

The modes of S34 at 300 K, with medians weighted by the heat carried as particles
| Median frequency (THz) | Speed (km/s) | Lifetime (ps) | Mean free path (nm) |
| --- | --- | --- | --- |
| 0.7 | 0.57 | 3.8 | 2.1 |

Anharmonicity of S34
| T (K) | Width ÷ frequency, capped at 100%, mean by heat capacity | Heat capacity in overdamped modes | Anharmonic share of the rms force |
| --- | --- | --- | --- |
| 100 | 2.1% | 0.0% | 23% |
| 300 | 6.1% | 0.0% | 38% |
| 600 | 12.2% | 0.0% | 51% |

Limits and warnings
The bar is the mean's alone, and covers the mesh and the range of the third-order constants, but those constants weren't tested against DFT for S34. It doesn't cover the harmonic supercell's size, four-phonon scattering, the shift of frequencies with temperature or defects, which may matter more.
The formula for the coherence counts beating within one layer, chain or molecular unit as flow, even where no force joins that unit to the next. So it can overstate the conductivity across weak bonds, and with it the mean, which the bar doesn't cover.
In S34 51% of the rms force at 600 K isn't harmonic, so its values at that temperature and above are rough.
For Cu in S34 53% of the rms force isn't harmonic at 300 K, so that element's motion is rough from there.
No separate long-range electric term is added to the phonons, so the splitting of longitudinal from transverse optical modes is missing at Γ and rough near it.
The values are for a perfect crystal, and assume that the phase survives at each temperature.

Wall time and hardware
The test of anharmonicity, the third-order constants and phono3py's three runs, in the learned potential, for S34 (38 atoms in the cell): 846 s on one H100 and 20 CPU cores, both shared with up to five other calculations.




Further known sources of error: the mesh of k-points or wave vectors.